# The study of a defect in HSE06 for RbSbBr6: Rb3Sb5Br28

Its self-consistent runs, the preliminary ones and those for corrections included. Energies and band edges depend on the cutoff and k-points, and different programs and functionals share no zero. A gap that is reported also takes in k-points off these meshes
| Program | Functional | Cutoff (eV) | Cell | Å³/atom | k-points | Energy (eV) | Band edges on its mesh (eV) | Pressure (GPa) | Largest force (eV/Å) |
| --- | --- | --- | --- | --- | --- | --- | --- | --- | --- |
| Our DFT code | r2scan+rvv10 | 500 | Rb2Sb2Br12 | 32.400 | 9 | −53059.55749 | 2.4391 3.7762 | −0.101 | 0.0122 |
| Our DFT code | r2scan+rvv10 | 500 | Rb2Sb2Br12 | 32.240 | 9 | −53059.55822 | 2.4926 3.8377 | 0.002 | 0.0049 |
| Our DFT code | r2scan+rvv10 | 500 | Rb2Sb2Br12 | 32.240 | 23 | −53059.55885 | 2.4971 3.8377 | 0.002 | 0.0051 |
| Our DFT code | r2scan (the frozen core as stored) | 500 | Rb2Sb2Br12 | 32.240 | 9 | −53083.01092 | 2.4963 3.8516 | 0.744 | 0.0215 |
| Our DFT code | r2scan (the frozen core as stored) | 500 | Rb2Sb2Br12 | 32.240 | 23 | −53083.01151 | 2.5008 3.8516 | 0.744 | 0.0211 |
| Our DFT code | r2scan (the frozen core as stored) | 500 | Rb2Sb2Br12 | 32.240 | 23 | −53083.01151 | 2.5008 3.8516 |  |  |
| Our DFT code | hse06 (the frozen core as stored) | 500 | Rb2Sb2Br12 | 32.240 | 6 | −52950.14291 | 2.0211 4.0613 |  |  |
| Our DFT code | r2scan (the frozen core as stored) | 500 | Rb2Sb2Br12 | 32.240 | 18 | −53083.01143 | 2.5000 3.8516 | 0.744 | 0.0212 |
| VASP | r2scan | 330 | Rb2Sb2Br12 | 32.240 | 18 | −252.77027 |  | 0.717 | 0.0326 |
| VASP | r2scan+rvv10 | 330 | Rb2Sb2Br12 | 32.240 | 18 | −249.60330 |  | 0.083 | 0.0077 |
| Our DFT code | r2scan | 500 | Rb2Sb2Br12 | 32.240 | 9 | −53083.01697 | 2.5028 3.8600 | 0.761 | 0.0182 |
| Our DFT code | r2scan | 500 | Rb2Sb2Br12 | 32.240 | 23 | −53083.01756 | 2.5072 3.8600 | 0.761 | 0.0178 |
| Our DFT code | r2scan | 500 | Rb2Sb2Br12 | 32.240 | 9 | −53083.01697 | 2.5028 3.8600 |  |  |
| Our DFT code | r2scan | 500 | Rb2Sb2Br12 | 32.240 | 18 | −53083.01748 | 2.5065 3.8600 |  |  |

Its other runs
| Program | Run | Functional | Cutoff or basis | Atoms | k-mesh | Charge | Energy (eV) | Levels round the gap (eV) |
| --- | --- | --- | --- | --- | --- | --- | --- | --- |
| VASP | supercell | pbesol | 300 eV | 48 | one point |  | −136.72745 | −0.162 −0.159 1.093 1.109 |
| VASP | supercell | pbesol | 300 eV | 49 | one point | -1 | −136.29244 | 0.255 0.868 1.135 1.183 |
| VASP | supercell | pbesol | 300 eV | 49 | one point | -1 | −136.40828 | 0.230 0.912 1.226 1.252 |
| VASP | supercell | pbesol | 300 eV | 49 | one point | +1 | −138.27982 | 0.084 0.205 1.053 1.107 |
| VASP | supercell | pbesol | 300 eV | 49 | one point | +1 | −138.56097 | 0.023 0.076 1.051 1.165 |
| VASP | supercell | pbesol | 300 eV | 49 | one point | +1 | −138.62688 | 0.057 0.108 1.082 1.104 |
| VASP | supercell | pbesol | 300 eV | 49 | one point | +1 | −138.69535 | 0.004 0.032 1.092 1.154 |
| VASP | supercell | pbesol | 300 eV | 49 | one point | +1 | −138.72509 | −0.003 0.020 1.155 1.200 |
| VASP | supercell | pbesol | 300 eV | 49 | one point |  | −137.37160 | 0.157 0.823 1.252 1.292; 0.130 0.171 1.004 1.257 |
| VASP | supercell | pbesol | 300 eV | 49 | one point |  | −137.60846 | 0.030 1.074 1.135 1.215; 0.027 0.044 1.143 1.200 |
| VASP | supercell | r2scan+rvv10 | 330 eV | 48 | one point |  | −748.86681 | −0.475 −0.472 1.103 1.115 |
| VASP | supercell | r2scan+rvv10 | 330 eV | 49 | one point | -1 | −759.31984 | 0.002 0.830 1.211 1.246 |
| VASP | supercell | r2scan+rvv10 | 330 eV | 49 | one point | +1 | −761.54789 | −0.298 −0.287 1.132 1.170 |
| VASP | supercell | r2scan+rvv10 | 330 eV | 49 | one point |  | −760.24377 | −0.112 0.630 1.263 1.305; −0.131 −0.096 1.023 1.268 |
| VASP | supercell distorted for a carrier | pbesol | 300 eV | 49 | one point | +1 | −138.49659 | 0.017 0.043 0.690 1.258 |
| VASP | supercell distorted for a carrier | pbesol | 300 eV | 49 | one point | +1 | −138.51827 | 0.025 0.041 0.711 1.256 |
| VASP | supercell distorted for a carrier | r2scan+rvv10 | 330 eV | 49 | one point | +1 | −761.28137 | −0.282 −0.261 0.555 1.252 |
| VASP | supercell | pbesol | 300 eV | 49 | one point | +1 | −138.72794 | −0.003 0.017 1.151 1.199 |
| VASP | supercell | pbesol | 300 eV | 48 | one point |  | −136.72103 | −0.161 −0.158 1.091 1.118 |
| VASP | supercell | hse06 | 330 eV | 49 | one point | +1 | −160.40710 | −0.754 −0.737 1.354 1.391 |
| VASP | supercell | hse06 | 330 eV | 48 | one point |  | −158.64918 | −0.952 −0.951 1.347 1.352 |
| VASP | supercell | hse06 | 330 eV | 49 | one point | -1 | −158.00610 | −0.401 0.597 1.435 1.472 |
